# A shear to the peak of the stress for S90: Li4Fe2SnBr14

Its self-consistent runs. A gap that is reported also takes in k-points off these meshes
| Program | Functional | Cutoff (eV) | Cell | Å³/atom | k-points | Energy (eV) | Band edges on its mesh (eV) | Pressure (GPa) | Largest force (eV/Å) |
| --- | --- | --- | --- | --- | --- | --- | --- | --- | --- |
| Our DFT code | r2scan+rvv10 (spin) | 500 | Li4Fe2Sn1Br14 | 27.041 | 18 | −54930.85732 | 2.1143 3.8826 | −0.073 | 0.0014 |
| Our DFT code | r2scan+rvv10 (spin) | 500 | Li4Fe2Sn1Br14 | 27.311 | 18 | −54930.84948 | 2.0008 3.7904 | −0.217 | 0.0007 |
| Our DFT code | r2scan+rvv10 (spin) | 500 | Li4Fe2Sn1Br14 | 27.311 | 18 | −54930.84926 | 2.0176 3.7925 | −0.240 | 0.0010 |
| Our DFT code | r2scan+rvv10 (spin) | 500 | Li4Fe2Sn1Br14 | 27.311 | 18 | −54930.84963 | 2.0173 3.7891 | −0.244 | 0.0012 |
| Our DFT code | r2scan+rvv10 (spin) | 500 | Li4Fe2Sn1Br14 | 27.041 | 18 | −54930.85582 | 2.1077 3.8844 | −0.064 | 0.0003 |
| Our DFT code | r2scan+rvv10 (spin) | 500 | Li4Fe2Sn1Br14 | 27.041 | 18 | −54930.85433 | 2.1173 3.8834 | −0.068 | 0.0007 |
| Our DFT code | r2scan+rvv10 (spin) | 500 | Li4Fe2Sn1Br14 | 26.909 | 18 | −54930.85802 | 2.1689 3.9288 | 0.009 | 0.0011 |
| Our DFT code | r2scan+rvv10 (spin) | 500 | Li4Fe2Sn1Br14 | 26.923 | 18 | −54930.85803 | 2.1626 3.9237 | −0.000 | 0.0011 |
| Our DFT code | r2scan+rvv10 (spin) | 500 | Li4Fe2Sn1Br14 | 26.571 | 18 | −54930.80929 | 2.3014 4.0504 | 0.306 | 0.0010 |
| Our DFT code | r2scan+rvv10 (spin) | 500 | Li4Fe2Sn1Br14 | 27.071 | 18 | −54930.81854 | 2.1055 3.8747 | −0.033 | 0.0020 |
| Our DFT code | r2scan+rvv10 (spin) | 500 | Li4Fe2Sn1Br14 | 27.026 | 18 | −54930.81887 | 2.1183 3.8897 | −0.001 | 0.0012 |
| Our DFT code | r2scan+rvv10 (spin) | 500 | Li4Fe2Sn1Br14 | 27.162 | 18 | −54930.70778 | 2.0713 3.8438 | 0.048 | 0.0019 |
| Our DFT code | r2scan+rvv10 (spin) | 500 | Li4Fe2Sn1Br14 | 27.234 | 18 | −54930.70885 | 2.0410 3.8210 | 0.004 | 0.0012 |
| Our DFT code | r2scan+rvv10 (spin) | 500 | Li4Fe2Sn1Br14 | 27.242 | 18 | −54930.70881 | 2.0371 3.8180 | −0.002 | 0.0015 |
| Our DFT code | r2scan+rvv10 (spin) | 500 | Li4Fe2Sn1Br14 | 27.457 | 18 | −54930.56460 | 1.9903 3.7350 | 0.011 | 0.0013 |
| Our DFT code | r2scan+rvv10 (spin) | 500 | Li4Fe2Sn1Br14 | 27.470 | 18 | −54930.56502 | 1.9947 3.7316 | −0.007 | 0.0020 |
| Our DFT code | r2scan+rvv10 (spin) | 500 | Li4Fe2Sn1Br14 | 27.459 | 18 | −54930.56494 | 1.9995 3.7348 | −0.001 | 0.0010 |
| Our DFT code | r2scan+rvv10 (spin) | 500 | Li4Fe2Sn1Br14 | 27.671 | 18 | −54930.41527 | 1.9754 3.6549 | −0.061 | 0.0013 |
| Our DFT code | r2scan+rvv10 (spin) | 500 | Li4Fe2Sn1Br14 | 27.590 | 18 | −54930.41592 | 1.9983 3.6786 | −0.008 | 0.0006 |
| Our DFT code | r2scan+rvv10 (spin) | 500 | Li4Fe2Sn1Br14 | 27.569 | 18 | −54930.41553 | 2.0070 3.6849 | −0.001 | 0.0023 |
| Our DFT code | r2scan+rvv10 (spin) | 500 | Li4Fe2Sn1Br14 | 27.676 | 18 | −54930.26164 | 2.0112 3.6288 | −0.059 | 0.0024 |
| Our DFT code | r2scan+rvv10 (spin) | 500 | Li4Fe2Sn1Br14 | 27.611 | 18 | −54930.26460 | 2.0230 3.6482 | 0.007 | 0.0006 |
| Our DFT code | r2scan+rvv10 (spin) | 500 | Li4Fe2Sn1Br14 | 27.622 | 18 | −54930.26465 | 2.0195 3.6447 | −0.000 | 0.0012 |
| Our DFT code | r2scan+rvv10 (spin) | 500 | Li4Fe2Sn1Br14 | 27.673 | 18 | −54930.10818 | 2.0243 3.6028 | −0.011 | 0.0009 |
| Our DFT code | r2scan+rvv10 (spin) | 500 | Li4Fe2Sn1Br14 | 27.726 | 18 | −54930.11299 | 2.0003 3.5938 | 0.022 | 0.0011 |
| Our DFT code | r2scan+rvv10 (spin) | 500 | Li4Fe2Sn1Br14 | 27.833 | 18 | −54930.11650 | 1.9612 3.5701 | 0.021 | 0.0008 |
| Our DFT code | r2scan+rvv10 (spin) | 500 | Li4Fe2Sn1Br14 | 27.942 | 18 | −54930.11905 | 1.9237 3.5446 | 0.006 | 0.0006 |
| Our DFT code | r2scan+rvv10 (spin) | 500 | Li4Fe2Sn1Br14 | 27.947 | 18 | −54930.11892 | 1.9233 3.5432 | 0.002 | 0.0014 |
